# Searches of neighbouring compositions: K6Rb6Tl6Hg7Au7F32

DFT here is VASP in r²SCAN+rVV10. “The potential” is a learned interatomic potential.

K3Rb3Tl2F12, as DFT relaxed it:
P1; a 6.448, b 10.581, c 11.065, α 99.4, β 106.9, γ 90.1
K 0.030 0.984 0.941
K 0.526 0.823 0.913
K 0.853 0.922 0.570
K 0.431 0.485 0.941
K 0.906 0.321 0.914
K 0.235 0.421 0.571
Rb 0.339 0.764 0.551
Rb 0.658 0.552 0.344
Rb 0.100 0.692 0.138
Rb 0.730 0.265 0.551
Rb 0.203 0.050 0.344
Rb 0.557 0.194 0.138
Tl 0.664 0.872 0.238
Tl 0.885 0.621 0.745
Tl 0.094 0.372 0.239
Tl 0.379 0.121 0.746
F 0.494 0.809 0.363
F 0.178 0.559 0.354
F 0.971 0.826 0.366
F 0.373 0.940 0.113
F 0.585 0.685 0.126
F 0.854 0.915 0.114
F 0.035 0.434 0.750
F 0.753 0.813 0.747
F 0.179 0.695 0.895
F 0.593 0.542 0.596
F 0.232 0.934 0.748
F 0.002 0.640 0.585
F 0.910 0.330 0.366
F 0.703 0.059 0.353
F 0.384 0.305 0.363
F 0.782 0.418 0.115
F 0.051 0.184 0.127
F 0.262 0.436 0.113
F 0.235 0.193 0.895
F 0.515 0.313 0.749
F 0.665 0.096 0.897
F 0.103 0.142 0.586
F 0.750 0.598 0.898
F 0.521 0.043 0.595
Rb has 8 or 10 F at 2.66–3.33 Å; K has 7 F at 2.55–2.95 Å; Tl has 6 F at 2.14–2.21 Å.

The relaxation of K3Rb3Tl2F12 on the coarser k-mesh, printed by the script:
step   energy/eV  volume/Å³  force/(eV/Å)  pressure/GPa  cycles
   1  -529.69428    712.726        0.4132         1.213      13
   2  -529.67395    698.552        0.4193         1.865      17
   3  -529.81463    711.999        0.0366         0.031      25
   4  -529.81822    713.081        0.0339        -0.096      27
   5  -529.82293    711.937        0.0054        -0.015       5

VASP's OSZICAR for K3Rb3Tl2F12, on the final 4×3×3 k-mesh:
       N       E                     dE             d eps       ncg     rms          rms(c)
DAV:   1    -0.529855183186E+03   -0.52986E+03   -0.85118E+00 11832   0.206E+01    0.380E+01
DAV:   2    -0.529841111425E+03    0.14072E-01   -0.99508E-01 15552   0.620E+00    0.322E+01
DAV:   3    -0.529850743018E+03   -0.96316E-02   -0.39634E-01 15256   0.396E+00    0.316E+01
DAV:   4    -0.529822161315E+03    0.28582E-01   -0.19434E-01 14960   0.237E+00    0.202E+00
DAV:   5    -0.529825807279E+03   -0.36460E-02   -0.39857E-02 16104   0.647E-01    0.263E+00
DAV:   6    -0.529826099823E+03   -0.29254E-03   -0.61537E-03 15688   0.441E-01    0.569E-01
DAV:   7    -0.529825974538E+03    0.12528E-03   -0.26952E-03 14592   0.266E-01    0.291E+00
DAV:   8    -0.529825824389E+03    0.15015E-03   -0.10372E-03 15960   0.163E-01    0.187E+00
DAV:   9    -0.529825729501E+03    0.94888E-04   -0.31722E-04 12848   0.749E-02    0.876E-01
DAV:  10    -0.529825677803E+03    0.51698E-04   -0.14927E-04  9856   0.606E-02    0.399E-01
DAV:  11    -0.529825678475E+03   -0.67216E-06   -0.22492E-04 11648   0.508E-02    0.581E-01
DAV:  12    -0.529825672361E+03    0.61136E-05   -0.51686E-05  7376   0.388E-02
   1 F= -.52982567E+03 E0= -.52982567E+03  d E =-.832339-113

KTlF3, as DFT relaxed it:
P-1; a 6.361, b 10.498, c 11.096, α 106.8, β 90.1, γ 90.3
K 2i 0.027 0.705 0.263
K 2i 0.529 0.297 0.239
K 2i 0.490 0.353 0.597
K 2i 0.009 0.351 0.097
Tl 2i 0.500 0.912 0.143
Tl 1f 0.500 0.000 0.500
Tl 2i 0.981 0.909 0.646
Tl 1a 0.000 0.000 0.000
Tl 1e 0.500 0.500 0.000
Tl 1g 0.000 0.500 0.500
F 2i 0.508 0.133 0.384
F 2i 0.334 0.860 0.348
F 2i 0.216 0.105 0.589
F 2i 0.795 0.583 0.084
F 2i 0.959 0.129 0.881
F 2i 0.845 0.484 0.319
F 2i 0.820 0.134 0.148
F 2i 0.272 0.120 0.091
F 2i 0.380 0.689 0.991
F 2i 0.344 0.518 0.181
F 2i 0.123 0.691 0.494
F 2i 0.707 0.582 0.583
K has 7 or 8 F at 2.51–3.10 Å; Tl has 5 to 7 F at 2.15–3.07 Å (uncounted ones from 3.14).

The relaxation of KTlF3 on the coarser k-mesh, printed by the script:
step   energy/eV  volume/Å³  force/(eV/Å)  pressure/GPa  cycles
   1  -651.85957    712.859         0.401         0.965      11
   2  -651.84416    698.693        0.4013         1.686      16
   3  -651.97694    709.288        0.0279         0.026      12

VASP's OSZICAR for KTlF3, on the final 4×3×2 k-mesh:
       N       E                     dE             d eps       ncg     rms          rms(c)
DAV:   1    -0.652078114305E+03   -0.65208E+03   -0.68982E+00  9096   0.171E+01    0.253E+00
DAV:   2    -0.652013061951E+03    0.65052E-01   -0.11024E+00 10480   0.775E+00    0.192E+00
DAV:   3    -0.652001129539E+03    0.11932E-01   -0.91134E-02 10568   0.202E+00    0.131E+00
DAV:   4    -0.651988119344E+03    0.13010E-01   -0.23203E-02 11144   0.152E+00    0.269E-01
DAV:   5    -0.651985137347E+03    0.29820E-02   -0.14820E-02 11120   0.661E-01    0.280E-01
DAV:   6    -0.651984148678E+03    0.98867E-03   -0.47547E-03  9968   0.507E-01    0.110E-01
DAV:   7    -0.651983801025E+03    0.34765E-03   -0.10746E-03  8696   0.340E-01    0.578E-02
DAV:   8    -0.651983432991E+03    0.36803E-03   -0.10546E-03 10696   0.264E-01    0.567E-02
DAV:   9    -0.651983445804E+03   -0.12814E-04   -0.43874E-04  9352   0.962E-02    0.406E-02
DAV:  10    -0.651983443355E+03    0.24500E-05   -0.57042E-05  6672   0.441E-02
   1 F= -.65198344E+03 E0= -.65198344E+03  d E =-.194908E-33

TlHgF2, as DFT relaxed it:
Pm; a 3.609, b 3.608, c 23.397, α 90.0, β 90.0, γ 90.0
Tl 1b 0.832 0.500 0.179
Tl 1a 0.329 0.000 0.306
Tl 1b 0.829 0.500 0.444
Tl 1a 0.329 0.000 0.571
Hg 1a 0.331 0.000 0.047
Hg 1b 0.830 0.500 0.703
Hg 1b 0.831 0.500 0.812
Hg 1a 0.332 0.000 0.939
F 1a 0.332 0.000 0.142
F 1b 0.832 0.500 0.080
F 1b 0.829 0.500 0.340
F 1a 0.329 0.000 0.410
F 1a 0.330 0.000 0.670
F 1b 0.830 0.500 0.608
F 1a 0.331 0.000 0.846
F 1b 0.832 0.500 0.904
Tl has 5 F at 2.32–2.69 Å; Hg has 1 or 5 F at 2.16–2.66 Å (uncounted ones from 2.68).

The relaxation of TlHgF2 on the coarser k-mesh, printed by the script:
step   energy/eV  volume/Å³  force/(eV/Å)  pressure/GPa  cycles
   1  -453.58406    305.445         0.225         0.848      10
   2   -453.5734    299.376        0.2318         1.536      13
   3  -453.62107    304.814        0.0415         0.134      13
   4  -453.62261    304.701        0.0101          0.05      13

VASP's OSZICAR for TlHgF2, on the final 6×6×1 k-mesh:
       N       E                     dE             d eps       ncg     rms          rms(c)
DAV:   1    -0.453665544961E+03   -0.45367E+03   -0.29051E+00  4840   0.153E+01    0.199E+00
DAV:   2    -0.453625823535E+03    0.39721E-01   -0.32445E-01  6392   0.553E+00    0.108E+00
DAV:   3    -0.453625380375E+03    0.44316E-03   -0.48266E-02  6488   0.165E+00    0.578E-01
DAV:   4    -0.453625825011E+03   -0.44464E-03   -0.68802E-03  6584   0.937E-01    0.183E-01
DAV:   5    -0.453625544187E+03    0.28082E-03   -0.12883E-03  6064   0.373E-01    0.539E-02
DAV:   6    -0.453625573806E+03   -0.29619E-04   -0.29555E-04  6352   0.116E-01    0.356E-02
DAV:   7    -0.453625576612E+03   -0.28060E-05   -0.13363E-05  3224   0.428E-02
   1 F= -.45362558E+03 E0= -.45362558E+03  d E =-.224154E-56

HgAu, as DFT relaxed it:
C2/m; a 13.592, b 4.702, c 7.823, α 90.0, β 124.5, γ 90.0
Hg 2b 0.000 0.500 0.000
Hg 4i 0.844 0.000 0.038
Hg 4i 0.116 0.500 0.500
Au 2c 0.000 0.000 0.500
Au 4i 0.744 0.000 0.265
Au 4i 0.885 0.000 0.722
Hg has 6 to 10 neighbours at 2.74–3.29 Å (uncounted ones from 3.29); Au has 10 or 11 neighbours at 2.74–3.18 Å.

The relaxation of HgAu on the coarser k-mesh, printed by the script:
step   energy/eV  volume/Å³  force/(eV/Å)  pressure/GPa  cycles
   1  -490.27728    197.003        0.1019         4.483       9
   2  -490.39264      204.4        0.0356         0.492      12
   3  -490.39501    205.455        0.0142         0.088      12
   4  -490.39508    205.958        0.0072        -0.109      12
   5  -490.39509    205.875        0.0109         -0.05      15

VASP's OSZICAR for HgAu, on the final 8×5×5 k-mesh:
       N       E                     dE             d eps       ncg     rms          rms(c)
DAV:   1    -0.490511260068E+03   -0.49051E+03   -0.36863E+00 33588   0.155E+01    0.664E+00
DAV:   2    -0.490389959641E+03    0.12130E+00   -0.69753E-01 42796   0.123E+01    0.626E+00
DAV:   3    -0.490394131112E+03   -0.41715E-02   -0.92223E-02 44980   0.245E+00    0.430E+00
DAV:   4    -0.490393524485E+03    0.60663E-03   -0.17488E-02 41252   0.205E+00    0.356E-01
DAV:   5    -0.490392421698E+03    0.11028E-02   -0.43814E-03 40604   0.118E+00    0.175E-01
DAV:   6    -0.490392490262E+03   -0.68563E-04   -0.11053E-03 42004   0.267E-01    0.828E-02
DAV:   7    -0.490392500893E+03   -0.10631E-04   -0.69530E-05 37684   0.127E-01    0.359E-02
DAV:   8    -0.490392508195E+03   -0.73020E-05   -0.71852E-06 17332   0.431E-02    0.193E-02
DAV:   9    -0.490392512670E+03   -0.44749E-05   -0.35468E-06 15332   0.260E-02    0.632E-03
DAV:  10    -0.490392512574E+03    0.96094E-07   -0.18553E-06 14868   0.184E-02
   1 F= -.49039251E+03 E0= -.49038466E+03  d E =-.157116E-01

Rb3TlF6, as DFT relaxed it:
P21/c; a 11.195, b 6.644, c 10.712, α 90.0, β 107.6, γ 90.0
Rb 4e 0.304 0.449 0.259
Rb 4e 0.327 0.945 0.114
Rb 4e 0.100 0.983 0.366
Tl 2a 0.000 0.500 0.500
Tl 2d 0.500 0.500 0.000
F 4e 0.122 0.198 0.142
F 4e 0.345 0.308 0.004
F 4e 0.882 0.996 0.125
F 4e 0.502 0.645 0.185
F 4e 0.352 0.796 0.397
F 4e 0.106 0.764 0.603
Rb has 8 or 10 F at 2.64–3.41 Å; Tl has 6 F at 2.14–2.22 Å.

The relaxation of Rb3TlF6 on the coarser k-mesh, printed by the script:
step   energy/eV  volume/Å³  force/(eV/Å)  pressure/GPa  cycles
   1  -575.59528     777.31         0.044        -0.618      13
   2  -575.63445    761.858        0.0397        -0.001      24
   3  -575.64373    759.484        0.0342        -0.064      21

VASP's OSZICAR for Rb3TlF6, on the final 4×3×2 k-mesh:
       N       E                     dE             d eps       ncg     rms          rms(c)
DAV:   1     0.639253818573E+04    0.63925E+04   -0.16088E+05  5328   0.192E+03
DAV:   2     0.885653738607E+03   -0.55069E+04   -0.50660E+04  6526   0.983E+02
DAV:   3    -0.572498908775E+03   -0.14582E+04   -0.13861E+04  8158   0.479E+02
DAV:   4    -0.716575844565E+03   -0.14408E+03   -0.14231E+03  9392   0.181E+02
DAV:   5    -0.726346941427E+03   -0.97711E+01   -0.97399E+01  9288   0.457E+01
DAV:   6    -0.728746120283E+03   -0.23992E+01   -0.23982E+01  9920   0.161E+01    0.124E+02
DAV:   7    -0.596300086025E+03    0.13245E+03   -0.26352E+01  8032   0.464E+01    0.859E+01
DAV:   8    -0.582732476781E+03    0.13568E+02   -0.12477E+01  9824   0.304E+01    0.589E+01
DAV:   9    -0.574878580188E+03    0.78539E+01   -0.35163E+01  9976   0.407E+01    0.310E+01
DAV:  10    -0.575884787606E+03   -0.10062E+01   -0.62514E+00  9128   0.921E+00    0.138E+01
DAV:  11    -0.575574719470E+03    0.31007E+00   -0.47070E+00  9568   0.133E+01    0.105E+01
DAV:  12    -0.575525245028E+03    0.49474E-01   -0.28041E-01  8784   0.223E+00    0.154E+01
DAV:  13    -0.575540324614E+03   -0.15080E-01   -0.65470E-02 10056   0.969E-01    0.154E+01
DAV:  14    -0.575819329396E+03   -0.27900E+00   -0.12223E+00  7456   0.897E+00    0.587E+01
DAV:  15    -0.575807805934E+03    0.11523E-01   -0.13605E+00  9032   0.481E+00    0.124E+02
DAV:  16    -0.575730200471E+03    0.77605E-01   -0.17464E-01  8600   0.182E+00    0.882E+01
DAV:  17    -0.575661737969E+03    0.68463E-01   -0.14604E+00  9272   0.582E+00    0.378E+01
DAV:  18    -0.575659479367E+03    0.22586E-02   -0.23643E-01  8224   0.148E+00    0.257E+01
DAV:  19    -0.575626868470E+03    0.32611E-01   -0.10850E-01  9336   0.145E+00    0.103E+01
DAV:  20    -0.575696045382E+03   -0.69177E-01   -0.26335E-01  9520   0.119E+00    0.639E+01
DAV:  21    -0.575656215103E+03    0.39830E-01   -0.72808E-02  8856   0.964E-01    0.465E+01
DAV:  22    -0.575637176261E+03    0.19039E-01   -0.13122E-01  9624   0.938E-01    0.169E+01
DAV:  23    -0.575641402883E+03   -0.42266E-02   -0.19585E-02  9624   0.780E-01    0.151E+01
DAV:  24    -0.575653011962E+03   -0.11609E-01   -0.13644E-01  9928   0.112E+00    0.153E+01
DAV:  25    -0.575647209327E+03    0.58026E-02   -0.15853E-02  8824   0.543E-01    0.803E+00
DAV:  26    -0.575644751867E+03    0.24575E-02   -0.11607E-02  9376   0.320E-01    0.104E+00
DAV:  27    -0.575646481602E+03   -0.17297E-02   -0.41258E-03  8208   0.295E-01    0.552E+00
DAV:  28    -0.575646502996E+03   -0.21394E-04   -0.13116E-03  8704   0.165E-01    0.561E+00
DAV:  29    -0.575646033390E+03    0.46961E-03   -0.18756E-03  8600   0.218E-01    0.383E+00
DAV:  30    -0.575646038010E+03   -0.46200E-05   -0.45127E-04  8192   0.128E-01    0.322E+00
DAV:  31    -0.575646121053E+03   -0.83043E-04   -0.13759E-03  8816   0.211E-01    0.239E+00
DAV:  32    -0.575646189542E+03   -0.68489E-04   -0.14290E-04  7232   0.720E-02    0.247E+00
DAV:  33    -0.575646150414E+03    0.39128E-04   -0.23533E-04  7376   0.974E-02    0.208E+00
DAV:  34    -0.575646193610E+03   -0.43196E-04   -0.19762E-04  8224   0.107E-01    0.202E+00
DAV:  35    -0.575646095525E+03    0.98085E-04   -0.41104E-04  8424   0.894E-02    0.426E-01
DAV:  36    -0.575646110596E+03   -0.15071E-04   -0.15257E-04  4200   0.366E-02    0.247E-01
DAV:  37    -0.575646107801E+03    0.27947E-05   -0.32419E-05  3560   0.345E-02
   1 F= -.57564611E+03 E0= -.57564611E+03  d E =-.288285E-27

Hg2Au, as DFT relaxed it:
I4/mcm; a 6.902, b 6.902, c 5.491, α 90.0, β 90.0, γ 90.0
Hg 8h 0.848 0.348 0.500
Au 4a 0.000 0.000 0.750
Hg has 11 neighbours at 2.96–3.46 Å; Au has 10 neighbours at 2.75–2.96 Å.

The relaxation of Hg2Au on the coarser k-mesh, printed by the script:
step   energy/eV  volume/Å³  force/(eV/Å)  pressure/GPa  cycles
   1  -293.63811    134.932        0.0119        -2.123      11
   2   -293.6615    132.249         0.011        -0.906      11
   3  -293.66669    130.414        0.0395         0.246      11
   4  -293.66874    130.511        0.0134         0.187      11
   5  -293.66886    130.791        0.0008         0.018      10

VASP's OSZICAR for Hg2Au, on the final 8×7×7 k-mesh:
       N       E                     dE             d eps       ncg     rms          rms(c)
DAV:   1    -0.293781657793E+03   -0.29378E+03   -0.23119E+00 26032   0.143E+01    0.276E+00
DAV:   2    -0.293597481490E+03    0.18418E+00   -0.53702E-01 29584   0.125E+01    0.401E+00
DAV:   3    -0.293604937441E+03   -0.74560E-02   -0.91448E-02 28376   0.236E+00    0.308E+00
DAV:   4    -0.293607187271E+03   -0.22498E-02   -0.20722E-02 27696   0.250E+00    0.476E-01
DAV:   5    -0.293603260120E+03    0.39272E-02   -0.88136E-03 27568   0.142E+00    0.203E-01
DAV:   6    -0.293603375217E+03   -0.11510E-03   -0.12705E-03 27664   0.230E-01    0.103E-01
DAV:   7    -0.293603356816E+03    0.18401E-04   -0.16904E-04 26744   0.182E-01    0.251E-02
DAV:   8    -0.293603362815E+03   -0.59987E-05   -0.24248E-05 20144   0.426E-02    0.146E-02
DAV:   9    -0.293603363764E+03   -0.94912E-06   -0.17012E-06 11064   0.258E-02
   1 F= -.29360336E+03 E0= -.29359885E+03  d E =-.903185E-02

Hg5Au6, as DFT relaxed it:
P63/mcm; a 7.065, b 7.065, c 10.178, α 90.0, β 90.0, γ 120.0
Hg 6g 0.588 0.000 0.250
Hg 4d 0.333 0.667 0.000
Au 12k 0.241 0.000 0.111
Hg has 10 or 12 neighbours at 2.83–3.32 Å; Au has 10 neighbours at 2.82–2.96 Å.

The relaxation of Hg5Au6 on the coarser k-mesh, printed by the script:
step    energy/eV  volume/Å³  force/(eV/Å)  pressure/GPa  cycles
   1  -1080.19698    450.865        0.0734        -2.544      10
   2  -1080.30827    438.461        0.0131        -0.206      11
   3  -1080.30699    437.312        0.0106          0.41      14
   4  -1080.30864    438.131        0.0058         0.196      15
   5   -1080.3089    438.376        0.0037         0.211      15
   6  -1080.30847     439.94        0.0047        -0.036      19

VASP's OSZICAR for Hg5Au6, on the final 6×6×4 k-mesh:
       N       E                     dE             d eps       ncg     rms          rms(c)
DAV:   1    -0.108060859545E+04   -0.10806E+04   -0.83397E+00 16404   0.202E+01    0.132E+01
DAV:   2    -0.108045363099E+04    0.15496E+00   -0.75827E-01 18436   0.565E+00    0.920E+00
DAV:   3    -0.108046102526E+04   -0.73943E-02   -0.32989E-01 19148   0.290E+00    0.114E+00
DAV:   4    -0.108044429066E+04    0.16735E-01   -0.75380E-02 16612   0.190E+00    0.524E-01
DAV:   5    -0.108044507689E+04   -0.78623E-03   -0.52506E-03 19820   0.401E-01    0.295E-01
DAV:   6    -0.108044513953E+04   -0.62640E-04   -0.40353E-04 18644   0.126E-01    0.111E-01
DAV:   7    -0.108044519340E+04   -0.53870E-04   -0.24204E-05  8236   0.394E-02    0.249E-02
DAV:   8    -0.108044519673E+04   -0.33289E-05   -0.60615E-06  6588   0.218E-02
   1 F= -.10804452E+04 E0= -.10804333E+04  d E =-.238421E-01

Rb2TlF5, as DFT relaxed it:
Pnma; a 10.978, b 7.430, c 6.741, α 90.0, β 90.0, γ 90.0
Rb 8d 0.169 0.505 0.447
Tl 4c 0.498 0.250 0.441
F 4c 0.485 0.250 0.119
F 8d 0.433 0.959 0.343
F 4c 0.188 0.250 0.146
F 4c 0.333 0.250 0.610
Rb has 9 F at 2.74–3.25 Å; Tl has 7 F at 2.14–2.37 Å.

The relaxation of Rb2TlF5 on the coarser k-mesh, printed by the script:
step   energy/eV  volume/Å³  force/(eV/Å)  pressure/GPa  cycles
   1  -477.00023    559.459        0.0551        -0.691      12
   2  -477.02095    548.341         0.049         0.137      17
   3   -477.0275    549.807        0.0112        -0.007      17

VASP's OSZICAR for Rb2TlF5, on the final 4×3×2 k-mesh:
       N       E                     dE             d eps       ncg     rms          rms(c)
DAV:   1    -0.477021544645E+03   -0.47702E+03   -0.53925E+00  5784   0.165E+01    0.114E+01
DAV:   2    -0.477030926564E+03   -0.93819E-02   -0.51571E-01  8120   0.451E+00    0.119E+01
DAV:   3    -0.477075552346E+03   -0.44626E-01   -0.13495E-01  7744   0.240E+00    0.237E+01
DAV:   4    -0.477033603392E+03    0.41949E-01   -0.21710E-01  7336   0.337E+00    0.223E+00
DAV:   5    -0.477035743333E+03   -0.21399E-02   -0.20504E-02  7336   0.840E-01    0.219E+00
DAV:   6    -0.477036525545E+03   -0.78221E-03   -0.62401E-03  8200   0.478E-01    0.964E-01
DAV:   7    -0.477036281130E+03    0.24442E-03   -0.17783E-03  8216   0.304E-01    0.177E-01
DAV:   8    -0.477036285587E+03   -0.44575E-05   -0.40274E-04  7400   0.967E-02    0.236E-01
DAV:   9    -0.477036296006E+03   -0.10419E-04   -0.90530E-05  5584   0.565E-02    0.111E-01
DAV:  10    -0.477036287083E+03    0.89232E-05   -0.18731E-05  3664   0.327E-02
   1 F= -.47703629E+03 E0= -.47703629E+03  d E =-.113155E-35

RbF, as DFT relaxed it:
Fm-3m; a 5.595, b 5.595, c 5.595, α 90.0, β 90.0, γ 90.0
Rb 4a 0.000 0.000 0.000
F 4b 0.500 0.000 0.000
Rb has 6 F at 2.80 Å.

The relaxation of RbF on the coarser k-mesh, printed by the script:
step  energy/eV  volume/Å³  force/(eV/Å)  pressure/GPa  cycles
   1  -24.49547     44.663             0        -0.603       9
   2  -24.49707     43.775             0          0.02      12

VASP's OSZICAR for RbF, on the final 7×7×7 k-mesh:
       N       E                     dE             d eps       ncg     rms          rms(c)
DAV:   1    -0.244984874061E+02   -0.24498E+02   -0.26954E-01  1360   0.251E+00    0.429E+00
DAV:   2    -0.244972652112E+02    0.12222E-02   -0.17922E-02  2240   0.725E-01    0.225E+00
DAV:   3    -0.244971935585E+02    0.71653E-04   -0.55967E-03  1840   0.242E-01    0.264E+00
DAV:   4    -0.244969980265E+02    0.19553E-03   -0.77911E-04  2048   0.879E-02    0.518E-01
DAV:   5    -0.244971034469E+02   -0.10542E-03   -0.25772E-04  2192   0.568E-02    0.837E-01
DAV:   6    -0.244970865750E+02    0.16872E-04   -0.81025E-05  2016   0.229E-02    0.380E-02
DAV:   7    -0.244970861649E+02    0.41015E-06   -0.17853E-06  1600   0.550E-03
   1 F= -.24497086E+02 E0= -.24497086E+02  d E =-.249879E-35

KTlF4, as DFT relaxed it:
P31; a 8.029, b 8.029, c 10.119, α 90.0, β 90.0, γ 120.0
K 3a 0.815 0.982 0.020
K 3a 0.657 0.157 0.712
Tl 3a 0.325 0.024 0.030
Tl 3a 0.514 0.839 0.360
F 3a 0.457 0.735 0.692
F 3a 0.156 0.461 0.838
F 3a 0.039 0.867 0.100
F 3a 0.529 0.386 0.638
F 3a 0.397 0.989 0.244
F 3a 0.809 0.010 0.273
F 3a 0.663 0.718 0.472
F 3a 0.678 0.129 0.459
K has 8 F at 2.53–2.94 Å; Tl has 7 F at 2.10–2.34 Å.

The relaxation of KTlF4 on the coarser k-mesh, printed by the script:
step   energy/eV  volume/Å³  force/(eV/Å)  pressure/GPa  cycles
   1  -519.93435    574.879        0.0431        -0.873       9
   2  -519.96448    563.458        0.0438         0.295      12
   3  -519.97505    564.898        0.0154         0.029      12

VASP's OSZICAR for KTlF4, on the final 4×4×3 k-mesh:
       N       E                     dE             d eps       ncg     rms          rms(c)
DAV:   1    -0.519952249360E+03   -0.51995E+03   -0.59730E+00  5320   0.175E+01    0.190E+00
DAV:   2    -0.519973181358E+03   -0.20932E-01   -0.72943E-01  6624   0.686E+00    0.159E+00
DAV:   3    -0.519975683222E+03   -0.25019E-02   -0.78481E-02  6864   0.146E+00    0.106E+00
DAV:   4    -0.519976041948E+03   -0.35873E-03   -0.95781E-03  6384   0.795E-01    0.244E-01
DAV:   5    -0.519976078646E+03   -0.36697E-04   -0.36662E-03  6728   0.525E-01    0.188E-01
DAV:   6    -0.519976166657E+03   -0.88012E-04   -0.79309E-04  7000   0.164E-01    0.143E-01
DAV:   7    -0.519976162671E+03    0.39867E-05   -0.31585E-04  5968   0.174E-01    0.574E-02
DAV:   8    -0.519976153225E+03    0.94455E-05   -0.73279E-05  4712   0.732E-02
   1 F= -.51997615E+03 E0= -.51997615E+03  d E =-.619842E-39

KF, as DFT relaxed it:
Fm-3m; a 5.276, b 5.276, c 5.276, α 90.0, β 90.0, γ 90.0
K 4a 0.000 0.000 0.000
F 4b 0.500 0.000 0.000
K has 6 F at 2.64 Å.

The relaxation of KF on the coarser k-mesh, printed by the script:
step  energy/eV  volume/Å³  force/(eV/Å)  pressure/GPa  cycles
   1  -16.89971     37.604             0        -0.816       6
   2  -16.90194     36.857             0        -0.117      10
   3  -16.90198     36.724             0         0.025      11

VASP's OSZICAR for KF, on the final 8×8×8 k-mesh:
       N       E                     dE             d eps       ncg     rms          rms(c)
DAV:   1    -0.169021127586E+02   -0.16902E+02   -0.27722E-01  1888   0.302E+00    0.615E-01
DAV:   2    -0.169016197374E+02    0.49302E-03   -0.69546E-03  2832   0.571E-01    0.346E-01
DAV:   3    -0.169018381862E+02   -0.21845E-03   -0.18264E-04  2000   0.720E-02    0.129E-01
DAV:   4    -0.169019300032E+02   -0.91817E-04   -0.39294E-05  2688   0.338E-02    0.686E-02
DAV:   5    -0.169019486802E+02   -0.18677E-04   -0.14893E-05  2144   0.218E-02    0.126E-02
DAV:   6    -0.169019486148E+02    0.65425E-07   -0.16052E-06  2656   0.810E-03
   1 F= -.16901949E+02 E0= -.16901949E+02  d E =-.115995E-15

HgAu3, as DFT relaxed it:
Pm-3m; a 4.161, b 4.161, c 4.161, α 90.0, β 90.0, γ 90.0
Hg 1a 0.000 0.000 0.000
Au 3c 0.000 0.500 0.500
Hg has 12 neighbours at 2.94 Å; Au has 12 neighbours at 2.94 Å.

The relaxation of HgAu3 on the coarser k-mesh, printed by the script:
step   energy/eV  volume/Å³  force/(eV/Å)  pressure/GPa  cycles
   1   -196.9282      74.22             0        -3.776       9
   2  -196.95401     72.048             0         0.138      11

VASP's OSZICAR for HgAu3, on the final 8×8×8 k-mesh:
       N       E                     dE             d eps       ncg     rms          rms(c)
DAV:   1    -0.196905728232E+03   -0.19691E+03   -0.12084E+00  6640   0.117E+01    0.637E+00
DAV:   2    -0.196870857761E+03    0.34870E-01   -0.92854E-02  8880   0.372E+00    0.468E+00
DAV:   3    -0.196870799112E+03    0.58649E-04   -0.15667E-02  7376   0.108E+00    0.923E-01
DAV:   4    -0.196870414940E+03    0.38417E-03   -0.17075E-03  7696   0.626E-01    0.687E-02
DAV:   5    -0.196870433696E+03   -0.18756E-04   -0.72537E-05  6752   0.944E-02    0.281E-02
DAV:   6    -0.196870446087E+03   -0.12392E-04   -0.66366E-06  5408   0.195E-02    0.106E-02
DAV:   7    -0.196870451277E+03   -0.51895E-05   -0.12038E-06  4048   0.149E-02    0.181E-03
DAV:   8    -0.196870451623E+03   -0.34567E-06   -0.34532E-07  3840   0.838E-03
   1 F= -.19687045E+03 E0= -.19686676E+03  d E =-.737338E-02

The lowest states of the two searches for K3Rb3Tl2F12, in the potential:
group  atoms  Å³/atom  meV/atom
P1        40    17.82       0.0
P-1       40    18.73       0.2
P1        40    18.71       0.3
P1        40    18.71       0.3
P1        40    18.71       0.4
Pc        40    18.12       0.4
P1        20    18.73       0.5
P1        20    18.73       0.5
Pc        40    18.73       0.5
P-1       40    18.73       0.5
P1        40    18.11       0.6
P1        40    17.84       0.6

The lowest of them:
P1; a 6.430, b 10.680, c 11.009, α 99.5, β 106.9, γ 90.1
K 0.028 0.985 0.943
K 0.523 0.820 0.910
K 0.852 0.925 0.573
K 0.434 0.487 0.944
K 0.908 0.318 0.912
K 0.239 0.422 0.574
Rb 0.335 0.763 0.548
Rb 0.660 0.554 0.346
Rb 0.099 0.690 0.136
Rb 0.730 0.264 0.548
Rb 0.202 0.051 0.345
Rb 0.559 0.193 0.137
Tl 0.664 0.873 0.238
Tl 0.885 0.621 0.745
Tl 0.094 0.373 0.239
Tl 0.379 0.121 0.745
F 0.498 0.812 0.363
F 0.178 0.557 0.350
F 0.969 0.830 0.366
F 0.378 0.939 0.113
F 0.587 0.687 0.131
F 0.853 0.911 0.114
F 0.027 0.436 0.749
F 0.757 0.809 0.747
F 0.179 0.690 0.893
F 0.594 0.545 0.597
F 0.238 0.935 0.746
F 0.007 0.637 0.588
F 0.911 0.336 0.367
F 0.705 0.058 0.349
F 0.379 0.306 0.364
F 0.785 0.416 0.115
F 0.048 0.186 0.131
F 0.258 0.433 0.112
F 0.233 0.187 0.894
F 0.511 0.309 0.750
F 0.665 0.097 0.894
F 0.101 0.141 0.589
F 0.747 0.601 0.895
F 0.520 0.047 0.596
Rb has 8 or 10 F at 2.66–3.32 Å; K has 7 F at 2.55–2.99 Å; Tl has 6 F at 2.12–2.18 Å.

The lowest states of the two searches for K3TlF6, in the potential:
group  atoms  Å³/atom  meV/atom
P21/c     20    17.87       0.0
P21/c     20    17.86       0.0
P21/c     40    17.31       0.3
P21/c     40    17.31       0.3
P-1       40    17.33       1.5
P-1       40    17.36       1.7
P-1       40    17.35       1.7
P-1       40    17.44       3.8
P-1       40    17.45       3.8
P21/c     40    17.55       3.8
C2        60    17.95       4.6
C2        30    17.95       4.6

The lowest of them:
P21/c; a 6.217, b 6.503, c 10.726, α 90.0, β 124.5, γ 90.0
K 2d 0.500 0.000 0.500
K 4e 0.275 0.058 0.754
Tl 2a 0.000 0.000 0.000
F 4e 0.895 0.559 0.275
F 4e 0.246 0.731 0.074
F 4e 0.670 0.820 0.947
K has 6 or 7 F at 2.54–3.13 Å; Tl has 6 F at 2.14–2.16 Å.

The lowest states of the two searches for Rb3TlF6, in the potential:
group  atoms  Å³/atom  meV/atom
P-1       40    18.85       0.0
P-1       40    18.85       0.0
P-1       40    18.95       0.2
P-1       40    18.95       0.2
P-1       40    19.21       0.2
P1        40    19.20       0.2
P21/c     40    19.26       0.4
P-1       60    19.07       0.7
P-1       60    19.08       0.7
P-1       40    19.12       1.1
P-1       40    19.17       1.1
P1        60    19.05       2.0

The lowest of them:
P-1; a 6.598, b 10.753, c 11.277, α 99.9, β 106.7, γ 90.1
Rb 2i 0.638 0.699 0.668
Rb 2i 0.451 0.642 0.299
Rb 2i 0.206 0.558 0.896
Rb 2i 0.033 0.193 0.670
Rb 2i 0.844 0.144 0.298
Rb 2i 0.695 0.077 0.902
Tl 1g 0.000 0.500 0.500
Tl 2i 0.219 0.249 0.002
Tl 1f 0.500 0.000 0.500
F 2i 0.602 0.696 0.114
F 2i 0.068 0.688 0.116
F 2i 0.730 0.422 0.345
F 2i 0.138 0.528 0.356
F 2i 0.687 0.569 0.887
F 2i 0.140 0.319 0.503
F 2i 0.022 0.218 0.120
F 2i 0.486 0.167 0.116
F 2i 0.359 0.818 0.499
F 2i 0.610 0.926 0.341
F 2i 0.139 0.066 0.890
F 2i 0.782 0.966 0.637
Rb has 8 to 10 F at 2.69–3.40 Å; Tl has 6 F at 2.12–2.17 Å.

The lowest states of the two searches for KTlF3, in the potential:
group  atoms  Å³/atom  meV/atom
P-1       40    17.82       0.0
P1        40    17.90       0.2
P1        40    17.90       0.2
P1        40    17.88       0.3
P1        40    17.88       0.4
P1        40    17.91       0.7
P21       40    17.96       0.7
P21       40    17.95       0.7
P-1       40    17.94       0.9
P1        40    18.13       0.9
P1        40    17.98       1.0
P1        40    17.93       1.3

The lowest of them:
P-1; a 6.371, b 10.529, c 11.118, α 107.1, β 90.1, γ 90.2
K 2i 0.025 0.709 0.263
K 2i 0.526 0.292 0.239
K 2i 0.495 0.355 0.597
K 2i 0.007 0.353 0.097
Tl 2i 0.497 0.907 0.141
Tl 1f 0.500 0.000 0.500
Tl 2i 0.985 0.906 0.644
Tl 1a 0.000 0.000 0.000
Tl 1e 0.500 0.500 0.000
Tl 1g 0.000 0.500 0.500
F 2i 0.511 0.132 0.386
F 2i 0.336 0.860 0.350
F 2i 0.217 0.101 0.587
F 2i 0.788 0.586 0.084
F 2i 0.954 0.127 0.883
F 2i 0.843 0.478 0.321
F 2i 0.821 0.131 0.146
F 2i 0.268 0.119 0.088
F 2i 0.384 0.685 0.986
F 2i 0.341 0.524 0.178
F 2i 0.115 0.687 0.489
F 2i 0.711 0.583 0.584
K has 7 or 8 F at 2.52–2.96 Å; Tl has 5 or 6 F at 2.13–3.04 Å (uncounted ones from 3.12).

The lowest states of the two searches for K2TlF5, in the potential:
group  atoms  Å³/atom  meV/atom
Pnma      32    15.30       0.0
Pnma      32    15.30       0.0
Pnma      32    15.38       4.9
Pnma      32    15.38       4.9
P-1       48    15.72      14.4
Pm        32    15.45      15.2
Pm        32    15.45      15.2
P1        48    15.75      16.0
Pnma      32    16.06      16.5
Pm        48    15.60      17.5
P-1       48    15.79      17.6
C2/c      16    17.00      21.7

The lowest of them:
Pnma; a 10.525, b 7.192, c 6.468, α 90.0, β 90.0, γ 90.0
K 8d 0.670 0.496 0.957
Tl 4c 0.002 0.250 0.064
F 4c 0.194 0.750 0.842
F 8d 0.576 0.961 0.345
F 4c 0.012 0.250 0.396
F 4c 0.833 0.750 0.123
K has 8 F at 2.61–2.79 Å; Tl has 7 F at 2.12–2.29 Å.

The lowest states of the two searches for K2RbTl2F7, in the potential:
group  atoms  Å³/atom  meV/atom
P1        24    19.32       0.0
P1        24    19.32       0.7
P1        24    19.48       2.2
P1        24    19.61       2.4
P1        24    19.60       2.4
P1        24    19.64       2.7
P1        24    19.57       3.4
P1        24    19.57       3.4
P1        24    19.56       3.6
P1        24    19.59       3.9
P1        24    19.57       4.1
P1        24    19.70       4.9

The lowest of them:
P1; a 6.253, b 6.675, c 11.474, α 75.6, β 89.2, γ 88.6
K 0.262 0.242 0.019
K 0.748 0.958 0.631
K 0.257 0.653 0.208
K 0.752 0.356 0.802
Rb 0.754 0.754 0.006
Rb 0.260 0.054 0.385
Tl 0.743 0.564 0.401
Tl 0.259 0.440 0.618
Tl 0.759 0.156 0.206
Tl 0.247 0.855 0.807
F 0.626 0.338 0.589
F 0.372 0.650 0.424
F 0.180 0.019 0.623
F 0.792 0.005 0.395
F 0.470 0.665 0.733
F 0.030 0.346 0.206
F 0.967 0.681 0.795
F 0.543 0.366 0.267
F 0.512 0.036 0.832
F 0.987 0.948 0.157
F 0.693 0.329 0.026
F 0.295 0.656 0.982
F 0.503 0.965 0.179
F 0.044 0.071 0.870
Rb has 6 or 7 F at 2.70–3.09 Å; K has 6 or 7 F at 2.52–3.19 Å; Tl has 3 to 6 F at 2.13–2.85 Å.

The lowest states of the two searches for KRbHgF3, in the potential:
group  atoms  Å³/atom  meV/atom
P1        48    19.24       0.0
P1        48    19.23       0.2
P-1       24    19.57       0.4
P-1       24    19.58       0.4
P21       24    19.47       1.5
P21       24    19.46       1.5
Pc        48    19.25       1.5
P1        24    19.59       1.7
P1        24    19.58       1.7
P1        48    19.26       1.9
P1        24    19.55       2.3
P1        24    19.47       2.6

The lowest of them:
P1; a 7.476, b 10.504, c 11.830, α 90.1, β 96.2, γ 90.1
K 0.416 0.892 0.602
K 0.592 0.606 0.402
K 0.822 0.619 0.699
K 0.094 0.396 0.903
K 0.323 0.384 0.196
K 0.913 0.111 0.099
K 0.635 0.425 0.975
K 0.027 0.867 0.871
Rb 0.133 0.574 0.474
Rb 0.876 0.931 0.530
Rb 0.534 0.137 0.369
Rb 0.186 0.884 0.302
Rb 0.473 0.369 0.633
Rb 0.973 0.635 0.130
Rb 0.685 0.119 0.808
Rb 0.376 0.070 0.028
Hg 0.070 0.217 0.384
Hg 0.670 0.846 0.233
Hg 0.332 0.656 0.772
Hg 0.940 0.295 0.622
Hg 0.170 0.155 0.735
Hg 0.575 0.786 0.886
Hg 0.442 0.707 0.117
Hg 0.835 0.349 0.267
F 0.680 0.157 0.583
F 0.840 0.002 0.290
F 0.333 0.352 0.414
F 0.806 0.449 0.530
F 0.539 0.874 0.410
F 0.472 0.631 0.597
F 0.206 0.064 0.477
F 0.110 0.769 0.654
F 0.158 0.504 0.711
F 0.782 0.379 0.780
F 0.223 0.135 0.224
F 0.892 0.734 0.354
F 0.612 0.239 0.144
F 0.729 0.870 0.730
F 0.393 0.271 0.858
F 0.965 0.374 0.092
F 0.714 0.938 0.980
F 0.319 0.547 0.026
F 0.040 0.119 0.908
F 0.181 0.842 0.074
F 0.284 0.624 0.272
F 0.660 0.500 0.207
F 0.339 0.000 0.791
F 0.837 0.654 0.914
Rb has 7 F at 2.65–3.12 Å; K has 6 or 7 F at 2.54–2.97 Å; Hg has 3 F at 2.13–2.48 Å.

The lowest states of the two searches for TlHgF2, in the potential:
group   atoms  Å³/atom  meV/atom
Pm         16    19.09       0.0
Pma2       64    19.50       8.6
P1         64    19.12       8.7
P4mm       32    19.47       8.9
P-1        32    19.68      13.6
I4/mmm      8    18.97      14.0
I4/mmm      8    18.96      14.0
P-1        32    19.70      14.3
Pma2       32    19.89      15.2
P-1        32    19.66      17.7
P-1        16    19.50      18.6
P-1        16    20.19      19.0

The lowest of them:
Pm; a 3.640, b 3.640, c 23.049, α 90.0, β 90.0, γ 90.0
Tl 1b 0.167 0.500 0.821
Tl 1a 0.672 0.000 0.694
Tl 1b 0.173 0.500 0.556
Tl 1a 0.672 0.000 0.429
Hg 1a 0.667 0.000 0.953
Hg 1b 0.171 0.500 0.297
Hg 1b 0.168 0.500 0.188
Hg 1a 0.667 0.000 0.062
F 1a 0.667 0.000 0.858
F 1b 0.167 0.500 0.920
F 1b 0.173 0.500 0.660
F 1a 0.673 0.000 0.590
F 1a 0.671 0.000 0.329
F 1b 0.172 0.500 0.392
F 1a 0.667 0.000 0.154
F 1b 0.167 0.500 0.096
Tl has 5 F at 2.28–2.71 Å; Hg has 1 F at 2.12–2.18 Å.

The lowest states of the two searches for TlHgAu4, in the potential:
group  atoms  Å³/atom  meV/atom
Cmcm      12    19.30       0.0
Cmcm      12    19.30       0.0
P21/m     24    19.52       0.8
P1        48    19.51       3.5
P21       24    19.42       3.9
P21       24    19.43       3.9
P21       24    19.47       4.1
P21       24    19.41       4.3
P1        24    19.47       4.5
P1        24    19.47       4.5
P1        24    19.42       4.7
P21       24    19.51       4.7

The lowest of them:
Cmcm; a 4.156, b 19.613, c 5.683, α 90.0, β 90.0, γ 90.0
Tl 4c 0.000 0.772 0.750
Hg 4c 0.500 0.582 0.750
Au 8f 0.000 0.649 0.494
Au 4c 0.500 0.571 0.250
Au 4b 0.500 0.000 0.500
Tl has 7 neighbours at 2.82–3.10 Å; Hg has 11 neighbours at 2.85–3.00 Å; Au has 10 or 12 neighbours at 2.77–3.10 Å.

The lowest states of the two searches for HgAu, in the potential:
group  atoms  Å³/atom  meV/atom
C2/m      10    19.70       0.0
C2/m      10    19.70       0.0
Cm        30    19.74       6.0
Cm        30    19.74       6.0
P1        30    19.78       7.5
P1        30    19.77       8.4
Cm        30    19.77       8.8
Cm         6    19.98       9.8
Cm         6    19.98       9.8
P1        20    19.80       9.8
C2/m       8    18.85      10.0
P21/m      8    19.14      10.0

The lowest of them:
C2/m; a 13.388, b 4.646, c 7.666, α 90.0, β 124.3, γ 90.0
Hg 2b 0.000 0.500 0.000
Hg 4i 0.837 0.000 0.641
Hg 4i 0.114 0.500 0.732
Au 2c 0.000 0.000 0.500
Au 4i 0.745 0.000 0.216
Au 4i 0.892 0.000 0.050
Hg has 8 or 10 neighbours at 2.72–3.18 Å; Au has 10 to 12 neighbours at 2.72–3.39 Å.
